# A search under pressure: CsAl3HgH12

DFT here is VASP in r²SCAN+rVV10.

S81 at 10 GPa, as DFT relaxed it:
P-1; a 5.565, b 7.517, c 8.073, α 71.7, β 79.7, γ 87.0
Cs 2i 0.339 0.815 0.480
Al 2i 0.538 0.435 0.867
Al 1c 0.000 0.500 0.000
Al 2i 0.959 0.064 0.136
Al 1d 0.500 0.000 0.000
Hg 2i 0.129 0.373 0.629
H 2i 0.562 0.501 0.655
H 2i 0.802 0.783 0.605
H 2i 0.267 0.084 0.117
H 2i 0.755 0.789 0.696
H 2i 0.487 0.647 0.903
H 2i 0.840 0.463 0.858
H 2i 0.578 0.212 0.862
H 2i 0.232 0.399 0.904
H 2i 0.653 0.032 0.151
H 2i 0.074 0.028 0.652
H 2i 0.988 0.147 0.912
H 2i 0.082 0.715 0.848
Cs has 13 H at 2.66–3.10 Å; Al has 6 H at 1.61–1.75 Å; Hg has 7 H at 2.40–2.71 Å; H–H contacts of 0.75 Å.

VASP's OSZICAR for S81 at 10 GPa, and the stress from its OUTCAR, to which the script adds a correction for the finite basis (the Pulay stress):
       N       E                     dE             d eps       ncg     rms          rms(c)
DAV:   1    -0.273489148899E+03   -0.27349E+03   -0.35353E+00  4392   0.105E+01    0.448E+00
DAV:   2    -0.273470071257E+03    0.19078E-01   -0.21120E-01  5512   0.356E+00    0.337E+00
DAV:   3    -0.273467312943E+03    0.27583E-02   -0.10464E-01  5512   0.246E+00    0.986E-01
DAV:   4    -0.273465224644E+03    0.20883E-02   -0.30310E-02  5344   0.158E+00    0.743E-01
DAV:   5    -0.273465886568E+03   -0.66192E-03   -0.49337E-03  5376   0.395E-01    0.151E-01
DAV:   6    -0.273465684568E+03    0.20200E-03   -0.13048E-03  5648   0.400E-01    0.132E-01
DAV:   7    -0.273465739475E+03   -0.54907E-04   -0.16974E-04  5376   0.832E-02    0.691E-02
DAV:   8    -0.273465721476E+03    0.17999E-04   -0.24150E-05  3288   0.178E-02    0.176E-02
DAV:   9    -0.273465722026E+03   -0.54976E-06   -0.13652E-06  2368   0.687E-03
   1 F= -.27346572E+03 E0= -.27346572E+03  d E =-.581849-107
  in kB      96.93684    96.27523    96.50696    -0.05592     0.45495    -0.08187
  external pressure =       96.57 kB  Pullay stress =        0.00 kB

S69 at 10 GPa, as DFT relaxed it:
P-1; a 5.564, b 7.520, c 7.823, α 79.8, β 78.6, γ 87.0
Cs 2i 0.327 0.306 0.518
Al 2i 0.720 0.117 0.137
Al 2i 0.249 0.253 0.998
Al 2i 0.224 0.619 0.132
Hg 2i 0.193 0.937 0.369
H 2i 0.690 0.353 0.096
H 2i 0.142 0.611 0.694
H 2i 0.638 0.081 0.348
H 2i 0.432 0.107 0.098
H 2i 0.017 0.150 0.144
H 2i 0.255 0.392 0.146
H 2i 0.240 0.109 0.856
H 2i 0.808 0.150 0.912
H 2i 0.146 0.668 0.604
H 2i 0.150 0.603 0.344
H 2i 0.926 0.602 0.115
H 2i 0.522 0.637 0.151
Cs has 13 H at 2.65–3.12 Å; Al has 6 H at 1.60–1.75 Å; Hg has 7 H at 2.40–2.72 Å; H–H contacts of 0.75 Å.

VASP's OSZICAR for S69 at 10 GPa, and the stress from its OUTCAR, to which the script adds a correction for the finite basis (the Pulay stress):
       N       E                     dE             d eps       ncg     rms          rms(c)
DAV:   1    -0.273491377341E+03   -0.27349E+03   -0.35149E+00  4440   0.105E+01    0.448E+00
DAV:   2    -0.273471985792E+03    0.19392E-01   -0.20861E-01  5528   0.355E+00    0.335E+00
DAV:   3    -0.273469360292E+03    0.26255E-02   -0.10531E-01  5488   0.250E+00    0.955E-01
DAV:   4    -0.273467181409E+03    0.21789E-02   -0.31035E-02  5296   0.160E+00    0.737E-01
DAV:   5    -0.273467854595E+03   -0.67319E-03   -0.52004E-03  5320   0.408E-01    0.156E-01
DAV:   6    -0.273467654971E+03    0.19962E-03   -0.13470E-03  5616   0.407E-01    0.136E-01
DAV:   7    -0.273467711108E+03   -0.56137E-04   -0.17313E-04  5280   0.862E-02    0.736E-02
DAV:   8    -0.273467692366E+03    0.18742E-04   -0.26425E-05  3328   0.187E-02    0.192E-02
DAV:   9    -0.273467693052E+03   -0.68563E-06   -0.14689E-06  2360   0.733E-03
   1 F= -.27346769E+03 E0= -.27346769E+03  d E =-.107411E-97
  in kB      96.71977    95.80688    96.90881    -0.13477    -0.90197    -0.20551
  external pressure =       96.48 kB  Pullay stress =        0.00 kB

S30 at 10 GPa, as DFT relaxed it:
P1; a 5.530, b 7.407, c 8.078, α 79.5, β 79.5, γ 86.4
Cs 0.773 0.144 0.723
Cs 0.665 0.741 0.574
Al 0.735 0.189 0.226
Al 0.272 0.943 0.971
Al 0.264 0.325 0.084
Al 0.227 0.680 0.233
Al 0.791 0.459 0.967
Al 0.751 0.813 0.106
Hg 0.301 0.382 0.588
Hg 0.218 0.023 0.451
H 0.700 0.425 0.185
H 0.117 0.666 0.741
H 0.651 0.157 0.429
H 0.348 0.962 0.766
H 0.448 0.174 0.185
H 0.035 0.216 0.227
H 0.269 0.454 0.237
H 0.561 0.959 0.008
H 0.973 0.925 0.964
H 0.254 0.179 0.945
H 0.824 0.223 0.009
H 0.143 0.766 0.734
H 0.193 0.917 0.188
H 0.922 0.436 0.448
H 0.155 0.666 0.440
H 0.880 0.471 0.763
H 0.929 0.665 0.213
H 0.526 0.703 0.249
H 0.764 0.957 0.242
H 0.084 0.480 0.988
H 0.495 0.431 0.940
H 0.744 0.687 0.951
H 0.306 0.709 0.014
H 0.803 0.413 0.426
Cs has 8 or 13 H at 2.55–3.14 Å; Al has 6 H at 1.60–1.73 Å; Hg has 7 H at 2.40–2.85 Å; H–H contacts of 0.75 Å.

VASP's OSZICAR for S30 at 10 GPa, and the stress from its OUTCAR, to which the script adds a correction for the finite basis (the Pulay stress):
       N       E                     dE             d eps       ncg     rms          rms(c)
DAV:   1    -0.273335780963E+03   -0.27334E+03   -0.35658E+00  4320   0.102E+01    0.465E+00
DAV:   2    -0.273318137268E+03    0.17644E-01   -0.20854E-01  5632   0.336E+00    0.348E+00
DAV:   3    -0.273316648294E+03    0.14890E-02   -0.10168E-01  5448   0.233E+00    0.901E-01
DAV:   4    -0.273314115583E+03    0.25327E-02   -0.29656E-02  5352   0.154E+00    0.727E-01
DAV:   5    -0.273314681939E+03   -0.56636E-03   -0.43226E-03  5264   0.367E-01    0.142E-01
DAV:   6    -0.273314502254E+03    0.17968E-03   -0.12764E-03  5536   0.378E-01    0.131E-01
DAV:   7    -0.273314536018E+03   -0.33763E-04   -0.14288E-04  5240   0.741E-02    0.563E-02
DAV:   8    -0.273314528118E+03    0.79001E-05   -0.19152E-05  2888   0.197E-02
   1 F= -.27331453E+03 E0= -.27331453E+03  d E =-.272551E-15
  in kB      96.51012    95.78005    96.47837    -0.05492    -0.42957    -0.25882
  external pressure =       96.26 kB  Pullay stress =        0.00 kB

Hg at 10 GPa, as DFT relaxed it:
R-3m; a 3.266, b 3.266, c 6.736, α 90.0, β 90.0, γ 120.0
Hg 3a 0.000 0.000 0.000
Hg has 12 neighbours at 2.93–3.27 Å.

VASP's OSZICAR for Hg at 10 GPa, and the stress from its OUTCAR, to which the script adds a correction for the finite basis (the Pulay stress):
       N       E                     dE             d eps       ncg     rms          rms(c)
DAV:   1    -0.486032316652E+02   -0.48603E+02   -0.27086E-01 15552   0.904E+00    0.135E+00
DAV:   2    -0.485857888033E+02    0.17443E-01   -0.30184E-02 17024   0.313E+00    0.861E-01
DAV:   3    -0.485851182845E+02    0.67052E-03   -0.30714E-03 17576   0.668E-01    0.349E-01
DAV:   4    -0.485849812534E+02    0.13703E-03   -0.21236E-04 14056   0.239E-01    0.725E-02
DAV:   5    -0.485849631748E+02    0.18079E-04   -0.18373E-05 15624   0.449E-02    0.146E-02
DAV:   6    -0.485849647382E+02   -0.15634E-05   -0.10691E-06 13408   0.781E-03    0.950E-03
DAV:   7    -0.485849665932E+02   -0.18549E-05   -0.50527E-07 12216   0.454E-03    0.189E-03
DAV:   8    -0.485849667351E+02   -0.14196E-06   -0.12399E-08  7328   0.131E-03
   1 F= -.48584967E+02 E0= -.48584299E+02  d E =-.133535E-02
  in kB      97.16911    97.16911    98.57835     0.00000     0.00000     0.00000
  external pressure =       97.64 kB  Pullay stress =        0.00 kB

CsAlH4 at 10 GPa, as DFT relaxed it:
P4/mmm; a 3.550, b 3.550, c 5.201, α 90.0, β 90.0, γ 90.0
Cs 1b 0.000 0.000 0.500
Al 1c 0.500 0.500 0.000
H 2h 0.500 0.500 0.693
H 2f 0.000 0.500 0.000
Cs has 16 H at 2.70–3.15 Å; Al has 6 H at 1.60–1.78 Å.

VASP's OSZICAR for CsAlH4 at 10 GPa, and the stress from its OUTCAR, to which the script adds a correction for the finite basis (the Pulay stress):
       N       E                     dE             d eps       ncg     rms          rms(c)
DAV:   1    -0.478147050285E+02   -0.47815E+02   -0.72291E-01  2288   0.310E+00    0.218E+00
DAV:   2    -0.478169461817E+02   -0.22412E-02   -0.19381E-02  2528   0.646E-01    0.164E+00
DAV:   3    -0.478169326295E+02    0.13552E-04   -0.38049E-03  2400   0.223E-01    0.250E-01
DAV:   4    -0.478169788021E+02   -0.46173E-04   -0.25629E-04  2288   0.615E-02    0.176E-01
DAV:   5    -0.478170084649E+02   -0.29663E-04   -0.27635E-05  2608   0.204E-02    0.542E-03
DAV:   6    -0.478170071474E+02    0.13176E-05   -0.28883E-06  2016   0.678E-03
   1 F= -.47817007E+02 E0= -.47817007E+02  d E =-.395170E-16
  in kB      97.36104    97.36104    96.29415     0.00000     0.00000     0.00000
  external pressure =       97.01 kB  Pullay stress =        0.00 kB

AlH3 at 10 GPa, as DFT relaxed it:
R-3c; a 4.089, b 4.089, c 11.406, α 90.0, β 90.0, γ 120.0
Al 6b 0.000 0.000 0.500
H 18e 0.672 0.672 0.250
Al has 6 H at 1.67 Å.

VASP's OSZICAR for AlH3 at 10 GPa, and the stress from its OUTCAR, to which the script adds a correction for the finite basis (the Pulay stress):
       N       E                     dE             d eps       ncg     rms          rms(c)
DAV:   1    -0.341731463672E+02   -0.34173E+02   -0.69522E-01  7304   0.435E+00    0.235E+00
DAV:   2    -0.341766382680E+02   -0.34919E-02   -0.30686E-02  8348   0.922E-01    0.195E+00
DAV:   3    -0.341780538304E+02   -0.14156E-02   -0.19283E-02  7656   0.717E-01    0.132E+00
DAV:   4    -0.341759619865E+02    0.20918E-02   -0.43363E-03  7568   0.333E-01    0.314E-01
DAV:   5    -0.341760018321E+02   -0.39846E-04   -0.10583E-04  8204   0.544E-02    0.487E-02
DAV:   6    -0.341760078873E+02   -0.60552E-05   -0.18918E-06  5504   0.786E-03    0.442E-03
DAV:   7    -0.341760082376E+02   -0.35034E-06   -0.13608E-07  4648   0.211E-03
   1 F= -.34176008E+02 E0= -.34176008E+02  d E =-.373984E-11
  in kB      94.77024    94.77024    92.53437    -0.00000     0.00000     0.00000
  external pressure =       94.02 kB  Pullay stress =        0.00 kB

H at 10 GPa, as DFT relaxed it:
Cmce; a 3.450, b 3.400, c 3.442, α 90.0, β 90.0, γ 90.0
H 8f 0.500 0.578 0.074
H–H contacts of 0.74 Å.

VASP's OSZICAR for H at 10 GPa, and the stress from its OUTCAR, to which the script adds a correction for the finite basis (the Pulay stress):
       N       E                     dE             d eps       ncg     rms          rms(c)
DAV:   1    -0.133003195114E+02   -0.13300E+02   -0.13184E-01 10952   0.173E+00    0.123E-01
DAV:   2    -0.133006978233E+02   -0.37831E-03   -0.77383E-04 15088   0.155E-01    0.752E-02
DAV:   3    -0.133008362963E+02   -0.13847E-03   -0.14860E-04 11224   0.697E-02    0.648E-03
DAV:   4    -0.133008362573E+02    0.38934E-07   -0.37463E-07 15208   0.329E-03    0.479E-03
DAV:   5    -0.133008367221E+02   -0.46476E-06   -0.85873E-07 11560   0.460E-03
   1 F= -.13300837E+02 E0= -.13300837E+02  d E =-.276992E-12
  in kB      90.05843    90.56329    90.23099     0.00000    -0.00000     0.00000
  external pressure =       90.28 kB  Pullay stress =        0.00 kB
